# A search under pressure: Cs3K4Hg9Au2Cl27

DFT here is VASP in r²SCAN+rVV10.

S1 at 2 GPa, as DFT relaxed it:
P1; a 8.951, b 9.016, c 15.078, α 97.0, β 100.2, γ 93.0
Cs 0.592 0.869 0.220
Cs 0.286 0.404 0.656
Cs 0.735 0.568 0.515
K 0.862 0.271 0.805
K 0.499 0.209 0.952
K 0.018 0.995 0.071
K 0.156 0.715 0.366
Hg 0.563 0.360 0.216
Hg 0.003 0.766 0.792
Hg 0.251 0.586 0.974
Hg 0.614 0.694 0.904
Hg 0.938 0.127 0.433
Hg 0.290 0.906 0.665
Hg 0.572 0.046 0.524
Hg 0.879 0.515 0.092
Hg 0.300 0.223 0.356
Au 0.077 0.351 0.218
Au 0.796 0.926 0.665
Cl 0.259 0.080 0.507
Cl 0.933 0.648 0.943
Cl 0.610 0.766 0.695
Cl 0.645 0.275 0.618
Cl 0.046 0.010 0.872
Cl 0.884 0.180 0.229
Cl 0.949 0.524 0.709
Cl 0.403 0.167 0.127
Cl 0.142 0.711 0.569
Cl 0.736 0.549 0.296
Cl 0.439 0.105 0.755
Cl 0.619 0.191 0.374
Cl 0.369 0.466 0.433
Cl 0.015 0.381 0.458
Cl 0.668 0.931 0.991
Cl 0.872 0.871 0.410
Cl 0.586 0.448 0.825
Cl 0.226 0.989 0.269
Cl 0.314 0.729 0.816
Cl 0.263 0.522 0.197
Cl 0.565 0.535 0.060
Cl 0.296 0.827 0.052
Cl 0.941 0.751 0.182
Cl 0.988 0.086 0.641
Cl 0.853 0.272 0.007
Cl 0.498 0.811 0.436
Cl 0.202 0.346 0.894
Cs has 10 or 11 Cl at 3.28–3.88 Å; K has 7 to 9 Cl at 2.95–3.68 Å; Hg has 2 to 4 Cl at 2.31–2.82 Å; Au has 2 Cl at 2.28–2.30 Å.

VASP's OSZICAR for S1 at 2 GPa, and the stress from its OUTCAR, to which the script adds a correction for the finite basis (the Pulay stress):
       N       E                     dE             d eps       ncg     rms          rms(c)
DAV:   1    -0.859555838072E+03   -0.85956E+03   -0.10492E+01  8816   0.165E+01    0.946E+00
DAV:   2    -0.859541811532E+03    0.14027E-01   -0.69562E-01 10136   0.461E+00    0.569E+00
DAV:   3    -0.859551721156E+03   -0.99096E-02   -0.20725E-01 10632   0.252E+00    0.127E+00
DAV:   4    -0.859550143267E+03    0.15779E-02   -0.35338E-02 10536   0.127E+00    0.950E-01
DAV:   5    -0.859550330260E+03   -0.18699E-03   -0.90183E-03 11192   0.416E-01    0.386E-01
DAV:   6    -0.859550323894E+03    0.63665E-05   -0.10589E-03 10632   0.293E-01    0.196E-01
DAV:   7    -0.859550336170E+03   -0.12276E-04   -0.48837E-04  9848   0.142E-01    0.574E-02
DAV:   8    -0.859550318890E+03    0.17280E-04   -0.89820E-05  6496   0.600E-02    0.305E-02
DAV:   9    -0.859550314233E+03    0.46569E-05   -0.29341E-05  4744   0.328E-02
   1 F= -.85955031E+03 E0= -.85955031E+03  d E =-.199757E-25
  in kB      19.39147    19.44418    19.51190     0.02182    -0.00308    -0.06857
  external pressure =       19.45 kB  Pullay stress =        0.00 kB

S70 at 2 GPa, as DFT relaxed it:
P1; a 8.864, b 8.998, c 15.286, α 106.2, β 90.5, γ 93.2
Cs 0.446 0.662 0.327
Cs 0.851 0.997 0.904
Cs 0.762 0.722 0.654
K 0.256 0.090 0.178
K 0.047 0.546 0.040
K 0.992 0.273 0.736
K 0.624 0.187 0.483
Hg 0.471 0.343 0.782
Hg 0.762 0.259 0.197
Hg 0.528 0.370 0.028
Hg 0.664 0.813 0.109
Hg 0.210 0.454 0.527
Hg 0.943 0.653 0.333
Hg 0.109 0.032 0.468
Hg 0.396 0.858 0.907
Hg 0.324 0.924 0.646
Au 0.173 0.640 0.784
Au 0.934 0.140 0.327
Cl 0.155 0.736 0.490
Cl 0.576 0.082 0.052
Cl 0.758 0.939 0.317
Cl 0.320 0.050 0.379
Cl 0.977 0.257 0.108
Cl 0.383 0.642 0.700
Cl 0.552 0.253 0.287
Cl 0.273 0.364 0.886
Cl 0.768 0.569 0.421
Cl 0.524 0.033 0.796
Cl 0.115 0.735 0.241
Cl 0.283 0.222 0.624
Cl 0.533 0.899 0.545
Cl 0.463 0.475 0.490
Cl 0.919 0.871 0.088
Cl 0.962 0.409 0.571
Cl 0.401 0.772 0.118
Cl 0.097 0.950 0.734
Cl 0.728 0.556 0.170
Cl 0.955 0.617 0.856
Cl 0.593 0.687 0.897
Cl 0.735 0.369 0.930
Cl 0.676 0.357 0.689
Cl 0.105 0.343 0.333
Cl 0.203 0.017 0.970
Cl 0.887 0.019 0.548
Cl 0.320 0.398 0.123
Cs has 9 to 11 Cl at 3.25–3.88 Å; K has 7 to 9 Cl at 3.00–3.64 Å; Hg has 2 to 5 Cl at 2.30–2.87 Å; Au has 2 Cl at 2.26–2.29 Å.

VASP's OSZICAR for S70 at 2 GPa, and the stress from its OUTCAR, to which the script adds a correction for the finite basis (the Pulay stress):
       N       E                     dE             d eps       ncg     rms          rms(c)
DAV:   1    -0.859309281805E+03   -0.85931E+03   -0.10415E+01  8520   0.142E+01    0.796E+00
DAV:   2    -0.859310065986E+03   -0.78418E-03   -0.69160E-01 10056   0.406E+00    0.536E+00
DAV:   3    -0.859317854485E+03   -0.77885E-02   -0.16775E-01 10680   0.208E+00    0.151E+00
DAV:   4    -0.859317670802E+03    0.18368E-03   -0.25842E-02 10376   0.909E-01    0.839E-01
DAV:   5    -0.859317892620E+03   -0.22182E-03   -0.70694E-03 10784   0.450E-01    0.328E-01
DAV:   6    -0.859317763037E+03    0.12958E-03   -0.14848E-03 10128   0.286E-01    0.105E-01
DAV:   7    -0.859317780448E+03   -0.17411E-04   -0.25936E-04  8296   0.543E-02    0.418E-02
DAV:   8    -0.859317784125E+03   -0.36771E-05   -0.14403E-05  4568   0.475E-02
   1 F= -.85931778E+03 E0= -.85931778E+03  d E =-.140030E-19
  in kB      20.14397    19.82151    19.88373     0.08788    -0.01644    -0.21822
  external pressure =       19.95 kB  Pullay stress =        0.00 kB

S4 at 2 GPa, as DFT relaxed it:
P1; a 8.948, b 8.992, c 15.118, α 99.6, β 94.3, γ 97.2
Cs 0.117 0.369 0.762
Cs 0.588 0.678 0.339
Cs 0.974 0.936 0.930
K 0.739 0.127 0.176
K 0.894 0.549 0.062
K 0.284 0.803 0.621
K 0.454 0.243 0.478
Hg 0.616 0.390 0.773
Hg 0.259 0.957 0.209
Hg 0.415 0.707 0.005
Hg 0.339 0.350 0.102
Hg 0.842 0.037 0.564
Hg 0.061 0.887 0.378
Hg 0.953 0.409 0.448
Hg 0.491 0.101 0.900
Hg 0.770 0.656 0.641
Au 0.630 0.878 0.771
Au 0.097 0.449 0.285
Cl 0.901 0.719 0.491
Cl 0.372 0.030 0.055
Cl 0.274 0.293 0.302
Cl 0.926 0.611 0.262
Cl 0.002 0.919 0.152
Cl 0.820 0.534 0.863
Cl 0.496 0.017 0.295
Cl 0.803 0.079 0.754
Cl 0.271 0.773 0.413
Cl 0.426 0.237 0.677
Cl 0.875 0.042 0.361
Cl 0.802 0.345 0.606
Cl 0.527 0.587 0.562
Cl 0.580 0.959 0.530
Cl 0.076 0.283 0.061
Cl 0.110 0.075 0.578
Cl 0.599 0.416 0.153
Cl 0.008 0.730 0.724
Cl 0.299 0.655 0.168
Cl 0.458 0.682 0.793
Cl 0.423 0.395 0.926
Cl 0.158 0.647 0.945
Cl 0.262 0.011 0.810
Cl 0.712 0.345 0.366
Cl 0.734 0.187 0.976
Cl 0.185 0.448 0.538
Cl 0.673 0.791 0.052
Cs has 10 or 11 Cl at 3.27–3.85 Å; K has 8 Cl at 2.97–3.57 Å; Hg has 2 to 4 Cl at 2.30–2.83 Å; Au has 2 Cl at 2.28–2.29 Å.

VASP's OSZICAR for S4 at 2 GPa, and the stress from its OUTCAR, to which the script adds a correction for the finite basis (the Pulay stress):
       N       E                     dE             d eps       ncg     rms          rms(c)
DAV:   1    -0.859430938377E+03   -0.85943E+03   -0.10568E+01  8696   0.170E+01    0.946E+00
DAV:   2    -0.859416216309E+03    0.14722E-01   -0.70462E-01 10304   0.470E+00    0.573E+00
DAV:   3    -0.859426628250E+03   -0.10412E-01   -0.21685E-01 10672   0.275E+00    0.125E+00
DAV:   4    -0.859424487636E+03    0.21406E-02   -0.41027E-02 10464   0.142E+00    0.980E-01
DAV:   5    -0.859424822905E+03   -0.33527E-03   -0.10533E-02 11104   0.463E-01    0.388E-01
DAV:   6    -0.859424806932E+03    0.15973E-04   -0.12681E-03 10520   0.335E-01    0.202E-01
DAV:   7    -0.859424826684E+03   -0.19753E-04   -0.50345E-04  9992   0.142E-01    0.564E-02
DAV:   8    -0.859424804541E+03    0.22143E-04   -0.79132E-05  5984   0.708E-02    0.255E-02
DAV:   9    -0.859424804529E+03    0.12013E-07   -0.56580E-05  5624   0.323E-02
   1 F= -.85942480E+03 E0= -.85942480E+03  d E =-.157033E-21
  in kB      19.33916    19.53468    19.58672    -0.03024    -0.01172    -0.01833
  external pressure =       19.49 kB  Pullay stress =        0.00 kB

Au at 2 GPa, as DFT relaxed it:
Fm-3m; a 4.085, b 4.085, c 4.085, α 90.0, β 90.0, γ 90.0
Au 4a 0.000 0.000 0.000
Au has 12 neighbours at 2.89 Å.

VASP's OSZICAR for Au at 2 GPa, and the stress from its OUTCAR, to which the script adds a correction for the finite basis (the Pulay stress):
       N       E                     dE             d eps       ncg     rms          rms(c)
DAV:   1    -0.494397122411E+02   -0.49440E+02   -0.60217E-01  8024   0.127E+01    0.533E+00
DAV:   2    -0.494263958312E+02    0.13316E-01   -0.87803E-03  7840   0.181E+00    0.355E+00
DAV:   3    -0.494257507096E+02    0.64512E-03   -0.33780E-03  7976   0.837E-01    0.652E-01
DAV:   4    -0.494256348783E+02    0.11583E-03   -0.27786E-04  7200   0.445E-01    0.308E-02
DAV:   5    -0.494256445986E+02   -0.97203E-05   -0.14307E-05  6760   0.376E-02    0.170E-02
DAV:   6    -0.494256467799E+02   -0.21813E-05   -0.36666E-07  6304   0.147E-02    0.122E-03
DAV:   7    -0.494256468512E+02   -0.71304E-07   -0.82180E-08  3960   0.268E-03
   1 F= -.49425647E+02 E0= -.49425128E+02  d E =-.103762E-02
  in kB      22.16541    22.16541    22.16541    -0.00000    -0.00000     0.00000
  external pressure =       22.17 kB  Pullay stress =        0.00 kB

CsHg5Cl11 at 2 GPa, as DFT relaxed it:
C2/m; a 11.355, b 13.511, c 6.443, α 90.0, β 119.2, γ 90.0
Cs 2a 0.000 0.000 0.000
Hg 8j 0.813 0.172 0.310
Hg 2b 0.500 0.000 0.000
Cl 8j 0.298 0.877 0.089
Cl 8j 0.574 0.272 0.294
Cl 2c 0.000 0.000 0.500
Cl 4i 0.345 0.000 0.596
Cs has 10 Cl at 3.22–3.55 Å; Hg has 2 Cl at 2.32–2.35 Å.

VASP's OSZICAR for CsHg5Cl11 at 2 GPa, and the stress from its OUTCAR, to which the script adds a correction for the finite basis (the Pulay stress):
       N       E                     dE             d eps       ncg     rms          rms(c)
DAV:   1    -0.350159631049E+03   -0.35016E+03   -0.40574E+00  4232   0.132E+01    0.366E+00
DAV:   2    -0.350140059861E+03    0.19571E-01   -0.20943E-01  5048   0.394E+00    0.237E+00
DAV:   3    -0.350143100902E+03   -0.30410E-02   -0.53241E-02  4552   0.154E+00    0.818E-01
DAV:   4    -0.350142719494E+03    0.38141E-03   -0.86208E-03  4808   0.905E-01    0.508E-01
DAV:   5    -0.350142961983E+03   -0.24249E-03   -0.17358E-03  4372   0.155E-01    0.158E-01
DAV:   6    -0.350142879763E+03    0.82220E-04   -0.34675E-04  4808   0.203E-01    0.632E-02
DAV:   7    -0.350142888648E+03   -0.88849E-05   -0.84237E-05  4180   0.356E-02    0.428E-02
DAV:   8    -0.350142892466E+03   -0.38180E-05   -0.37592E-06  2168   0.156E-02
   1 F= -.35014289E+03 E0= -.35014289E+03  d E =-.111963E-11
  in kB      19.23972    19.33777    19.35990     0.00000     0.00000     0.05129
  external pressure =       19.31 kB  Pullay stress =        0.00 kB

CsHg2Cl5 at 2 GPa, as DFT relaxed it:
P21/m; a 7.956, b 5.847, c 9.423, α 90.0, β 103.4, γ 90.0
Cs 2e 0.023 0.250 0.218
Hg 2e 0.531 0.750 0.124
Hg 2e 0.338 0.750 0.504
Cl 2e 0.576 0.250 0.206
Cl 2e 0.964 0.250 0.571
Cl 2e 0.807 0.750 0.083
Cl 2e 0.249 0.750 0.154
Cl 2e 0.369 0.250 0.529
Cs has 11 Cl at 3.41–3.67 Å; Hg has 2 or 3 Cl at 2.32–2.66 Å.

VASP's OSZICAR for CsHg2Cl5 at 2 GPa, and the stress from its OUTCAR, to which the script adds a correction for the finite basis (the Pulay stress):
       N       E                     dE             d eps       ncg     rms          rms(c)
DAV:   1    -0.324357693791E+03   -0.32436E+03   -0.36883E+00  4174   0.126E+01    0.366E+00
DAV:   2    -0.324346538773E+03    0.11155E-01   -0.17960E-01  5072   0.367E+00    0.239E+00
DAV:   3    -0.324348404112E+03   -0.18653E-02   -0.49312E-02  4672   0.160E+00    0.747E-01
DAV:   4    -0.324348085549E+03    0.31856E-03   -0.86524E-03  4824   0.902E-01    0.478E-01
DAV:   5    -0.324348361421E+03   -0.27587E-03   -0.18940E-03  4832   0.190E-01    0.170E-01
DAV:   6    -0.324348260625E+03    0.10080E-03   -0.43561E-04  4824   0.246E-01    0.591E-02
DAV:   7    -0.324348276035E+03   -0.15410E-04   -0.12531E-04  4352   0.425E-02    0.553E-02
DAV:   8    -0.324348279715E+03   -0.36801E-05   -0.50438E-06  2456   0.253E-02
   1 F= -.32434828E+03 E0= -.32434828E+03  d E =-.118166E-60
  in kB      19.23348    19.70390    19.67691     0.00000     0.00000    -0.02182
  external pressure =       19.54 kB  Pullay stress =        0.00 kB

KHgCl3 at 2 GPa, as DFT relaxed it:
Pnma; a 8.363, b 4.144, c 13.924, α 90.0, β 90.0, γ 90.0
K 4c 0.076 0.750 0.325
Hg 4c 0.677 0.250 0.445
Cl 4c 0.534 0.250 0.608
Cl 4c 0.847 0.750 0.514
Cl 4c 0.702 0.750 0.783
K has 9 Cl at 3.12–3.39 Å; Hg has 6 Cl at 2.47–2.82 Å.

VASP's OSZICAR for KHgCl3 at 2 GPa, and the stress from its OUTCAR, to which the script adds a correction for the finite basis (the Pulay stress):
       N       E                     dE             d eps       ncg     rms          rms(c)
DAV:   1    -0.324908403936E+03   -0.32491E+03   -0.42037E+00  5400   0.124E+01    0.272E+00
DAV:   2    -0.324900591222E+03    0.78127E-02   -0.32184E-01  6648   0.356E+00    0.233E+00
DAV:   3    -0.324899448758E+03    0.11425E-02   -0.32444E-02  6640   0.100E+00    0.177E+00
DAV:   4    -0.324900172964E+03   -0.72421E-03   -0.56805E-03  6296   0.333E-01    0.651E-01
DAV:   5    -0.324900499475E+03   -0.32651E-03   -0.37314E-03  6032   0.372E-01    0.321E-01
DAV:   6    -0.324900537865E+03   -0.38390E-04   -0.69212E-04  6504   0.118E-01    0.163E-01
DAV:   7    -0.324900496699E+03    0.41166E-04   -0.14364E-04  5344   0.577E-02    0.131E-01
DAV:   8    -0.324900492738E+03    0.39606E-05   -0.51998E-05  5392   0.494E-02
   1 F= -.32490049E+03 E0= -.32490049E+03  d E =-.161856E-91
  in kB      19.57083    19.15597    20.00087     0.00000     0.00000     0.00000
  external pressure =       19.58 kB  Pullay stress =        0.00 kB

CsAuCl4 at 2 GPa, as DFT relaxed it:
C2/c; a 13.602, b 5.959, c 8.394, α 90.0, β 107.3, γ 90.0
Cs 4e 0.000 0.631 0.250
Au 4d 0.750 0.250 0.000
Cl 8f 0.585 0.376 0.946
Cl 8f 0.708 0.934 0.125
Cs has 10 Cl at 3.39–3.57 Å; Au has 4 Cl at 2.28–2.31 Å.

VASP's OSZICAR for CsAuCl4 at 2 GPa, and the stress from its OUTCAR, to which the script adds a correction for the finite basis (the Pulay stress):
       N       E                     dE             d eps       ncg     rms          rms(c)
DAV:   1    -0.211422485656E+03   -0.21142E+03   -0.34684E+00  3340   0.956E+00    0.518E+00
DAV:   2    -0.211378388631E+03    0.44097E-01   -0.24888E-01  4512   0.887E+00    0.529E+00
DAV:   3    -0.211382088855E+03   -0.37002E-02   -0.62588E-02  4250   0.124E+00    0.402E+00
DAV:   4    -0.211391822467E+03   -0.97336E-02   -0.36270E-02  4608   0.358E+00    0.763E-01
DAV:   5    -0.211382956023E+03    0.88664E-02   -0.12179E-02  4352   0.240E+00    0.221E-01
DAV:   6    -0.211382920138E+03    0.35885E-04   -0.79225E-03  4944   0.627E-01    0.998E-02
DAV:   7    -0.211382992615E+03   -0.72478E-04   -0.30988E-04  4000   0.121E-01    0.735E-02
DAV:   8    -0.211382980072E+03    0.12544E-04   -0.81567E-05  4312   0.158E-01    0.260E-02
DAV:   9    -0.211382981399E+03   -0.13275E-05   -0.30142E-05  3080   0.555E-02
   1 F= -.21138298E+03 E0= -.21138298E+03  d E =-.935968E-44
  in kB      19.82435    19.73606    19.96076    -0.00000     0.00000    -0.12581
  external pressure =       19.84 kB  Pullay stress =        0.00 kB
